# Powder patterns and thermal motion: Sr2HSN, polymorph S6

DFT here is VASP in r²SCAN+rVV10.

The nominal charges in Sr2HSN are Sr +2, H +1, S -2 and N -3.

Conventional cell of polymorph S6 at 300 K, from DFT's static cell and the learned potential's expansion by zero-point and thermal motion together
| Space group | a (Å) | b | c | α (°) | β | γ |
| --- | --- | --- | --- | --- | --- | --- |
| P2_1/m | 6.046 | 4.040 | 24.149 | 90.0 | 91.8 | 90.0 |

Its highest X-ray peaks from 2θ = 3.1° to 70°, simulated for a wavelength of 1.5406 Å and lines 0.12° wide, each given by the reflection that adds the most at its top, and how far the learned potential's own cell would shift that
| h k l | d (Å) | 2θ (°) | Peak's height (highest = 100) | Shift in 2θ (°) |
| --- | --- | --- | --- | --- |
| 1 1 0 | 3.359 | 26.52 | 38 | 0.13 |
| 1 0 6 | 3.300 | 27.00 | 18 | 0.02 |
| 2 0 0 | 3.021 | 29.54 | 27 | 0.24 |
| 0 1 6 | 2.851 | 31.35 | 100 | 0.04 |
| 2 1 6 | 2.050 | 44.13 | 16 | 0.16 |
| 0 2 0 | 2.020 | 44.83 | 19 | 0.16 |

Mean square displacements in S6 at 300 K, in the learned potential (Å²)
| H | N | S | Sr |
| --- | --- | --- | --- |
| 0.0341 | 0.0105 | 0.0087 | 0.0085 |

Limits and warnings
Texture, absorption, anomalous scattering and diffuse scattering are left out.
In S6 54% of the rms force at 100 K isn't harmonic, so its values at that temperature and above are rough.
No separate long-range electric term is added to the phonons, so the splitting of longitudinal from transverse optical modes is missing at Γ and rough near it.
Ordinary hydrogen gives neutrons a large incoherent background, and the deuteride's strengths would differ.
